# Carrier masses: KLuBr4, polymorph S6

The nominal charges in KLuBr4 are K +1, Lu +3 and Br -1.

Band edges (VASP, r²SCAN without spin–orbit coupling; interpolated by BoltzTraP2)
| State | Share that it stands for at 300 K | k-points | Valence top (eV) | Conduction bottom (eV) | Gap (eV) | Fit's miss at held-out points (meV) |
| --- | --- | --- | --- | --- | --- | --- |
| S6 | 1.00 | 60 | −0.968 | 3.687 | 4.655 | 2.9 |

Effective masses at 300 K and a net doping of 10¹⁷ per cm³, in mₑ (BoltzTraP2; the conductivity mass is the harmonic mean of three perpendicular axes; k and [u v w], a lattice direction within 8°, refer to the cell that was run, which may be oblique and unlike the conventional one, and directions in round brackets are Cartesian in its frame; ± is the largest change with a tenth of the k-points left out)
| State | Carriers | Edge's character in the run that relaxed the cell | Edge at k | Valleys there, with spin | Band's width (eV) | Conductivity mass | Lightest | Heaviest | Density-of-states mass |
| --- | --- | --- | --- | --- | --- | --- | --- | --- | --- |
| S6 | holes | Br p 97% | (0, 0.5, 0) | 4 | 0.11 | 6.42 ± 0.17 | 3.4 along [0 0 −1] | 19 along [−1 0 0] | 9.3 |
| S6 | electrons | Lu d 78% | (0.5, 0, 0) | 2 | 0.45 | 1.94 ± 0.04 | 1.1 along [−1 0 0] | 4.8 along [0 0 −1] | 2.2 |

The undoped crystal, with the gap for atoms at rest widened by 2.36 eV, as the dielectric-dependent hybrid of r²SCAN widens it
| State | T (K) | Gap (eV) | N_c (per cm³) | N_v (per cm³) | Carriers of each kind (per cm³) |
| --- | --- | --- | --- | --- | --- |
| S6 | 300 | 7.01 | 8.4×10¹⁹ | 7.1×10²⁰ | 3.2×10⁻³⁹ |
| S6 | 600 | 7.01 | 3.0×10²⁰ | 2.0×10²¹ | 2.8×10⁻⁹ |
| S6 | 900 | 7.01 | 6.5×10²⁰ | 3.3×10²¹ | 34 |

The doped crystal at 300 K with one time between collisions (none for a conductivity mass over 3, and no Hall factor across an axis with such a mass)
| State | Carriers | Hall factor at 10¹⁷, for a field along the lightest, middle and heaviest axes |
| --- | --- | --- |
| S6 | electrons | none, none, 1.02 |

No mobility from the Boltzmann equation
For holes: The holes' conductivity mass is over 3 electron masses, so they would go only about an atomic spacing between collisions, and band transport doesn't describe them.
For electrons: It would need the static permittivity and the elastic constants of this cell from DFT.

Wall time and hardware
VASP, r²SCAN, the density and the bands at 60 k-points, with their fit; 24 atoms; 721 s on 60 CPUs (Intel Xeon)
BoltzTraP2, four fits of the bands with their transport sums; 24 atoms; 15 s on 4 CPUs (Intel Xeon)
BoltzTraP2, one fit with the sums for the Hall factor; 24 atoms; 16 s on 16 CPUs (AMD EPYC)
